# Searches of neighbouring compositions: TaTi4NbVPS16Cl4

DFT here is VASP in r²SCAN+rVV10. “The potential” is a learned interatomic potential.

TaTi3NbV2PS17Cl3, as DFT relaxed it:
P1; a 6.824, b 9.403, c 10.311, α 64.6, β 89.9, γ 69.0
Ta 0.711 0.086 0.626
Ti 0.204 0.089 0.628
Ti 0.055 0.323 0.107
Ti 0.548 0.905 0.371
Nb 0.044 0.914 0.364
V 0.601 0.331 0.102
V 0.662 0.665 0.892
P 0.146 0.710 0.915
S 0.364 0.780 0.267
S 0.896 0.213 0.728
S 0.754 0.494 0.152
S 0.411 0.677 0.489
S 0.841 0.323 0.504
S 0.201 0.119 0.363
S 0.058 0.889 0.622
S 0.934 0.130 0.088
S 0.318 0.860 0.913
S 0.858 0.778 0.269
S 0.397 0.210 0.732
S 0.246 0.501 0.133
S 0.911 0.677 0.491
S 0.343 0.319 0.508
S 0.686 0.120 0.362
S 0.558 0.880 0.633
S 0.818 0.861 0.908
Cl 0.522 0.489 0.842
Cl 0.997 0.487 0.851
Cl 0.434 0.140 0.089
Ta has 8 S at 2.44–2.66 Å; Ti has 6 or 8 S/Cl at 2.30–2.69 Å; Nb has 8 S at 2.51–2.59 Å; V has 6 S/Cl at 2.35–2.50 Å; P has 3 S at 2.12–2.16 Å; S–S contacts of 2.04–2.05 Å; Ti–V contacts of 3.07 Å.

The relaxation of TaTi3NbV2PS17Cl3 on the coarser k-mesh, printed by the script:
step   energy/eV  volume/Å³  force/(eV/Å)  pressure/GPa  cycles
   1  -343.67937    537.502        0.1621         1.092      26
   2  -343.70351     548.31        0.1582         0.465      16
   3  -343.72513    548.815        0.0641         0.093      15
   4  -343.72601    548.656        0.0125         0.107      16

VASP's OSZICAR for TaTi3NbV2PS17Cl3, on the final 6×5×4 k-mesh:
       N       E                     dE             d eps       ncg     rms          rms(c)
DAV:   1     0.342319878744E+04    0.34232E+04   -0.99956E+04 39760   0.167E+03
DAV:   2     0.398494710159E+03   -0.30247E+04   -0.28610E+04 54004   0.877E+02
DAV:   3    -0.336176597197E+03   -0.73467E+03   -0.69780E+03 65752   0.487E+02
DAV:   4    -0.433594351890E+03   -0.97418E+02   -0.94567E+02 66928   0.236E+02
DAV:   5    -0.445337151858E+03   -0.11743E+02   -0.11476E+02 67656   0.680E+01
DAV:   6    -0.447439092612E+03   -0.21019E+01   -0.20426E+01 69184   0.240E+01    0.941E+01
DAV:   7    -0.346998592155E+03    0.10044E+03   -0.73801E+01 60536   0.629E+01    0.419E+01
DAV:   8    -0.343380411826E+03    0.36182E+01   -0.50152E+01 65008   0.415E+01    0.298E+01
DAV:   9    -0.342731065935E+03    0.64935E+00   -0.22850E+01 64744   0.255E+01    0.226E+01
DAV:  10    -0.343096318968E+03   -0.36525E+00   -0.58340E+00 63920   0.140E+01    0.168E+01
DAV:  11    -0.343651164064E+03   -0.55485E+00   -0.23147E+00 64146   0.121E+01    0.916E+00
DAV:  12    -0.343692628720E+03   -0.41465E-01   -0.82850E-01 64328   0.676E+00    0.451E+00
DAV:  13    -0.343672905884E+03    0.19723E-01   -0.38801E-01 65874   0.592E+00    0.452E+00
DAV:  14    -0.343709049857E+03   -0.36144E-01   -0.96863E-02 65568   0.199E+00    0.414E+00
DAV:  15    -0.343738297266E+03   -0.29247E-01   -0.11586E-01 64466   0.208E+00    0.229E+00
DAV:  16    -0.343717432131E+03    0.20865E-01   -0.38569E-02 66072   0.154E+00    0.128E+00
DAV:  17    -0.343726871017E+03   -0.94389E-02   -0.32137E-02 64616   0.130E+00    0.636E-01
DAV:  18    -0.343731703168E+03   -0.48322E-02   -0.97264E-03 65568   0.556E-01    0.378E-01
DAV:  19    -0.343733268276E+03   -0.15651E-02   -0.32161E-03 66520   0.300E-01    0.217E-01
DAV:  20    -0.343733833828E+03   -0.56555E-03   -0.20287E-03 65536   0.244E-01    0.120E-01
DAV:  21    -0.343734075792E+03   -0.24196E-03   -0.61799E-04 65178   0.150E-01    0.922E-02
DAV:  22    -0.343734222626E+03   -0.14683E-03   -0.32170E-04 59068   0.972E-02    0.529E-02
DAV:  23    -0.343734313468E+03   -0.90842E-04   -0.23780E-04 55172   0.679E-02    0.347E-02
DAV:  24    -0.343734368261E+03   -0.54793E-04   -0.21826E-04 51362   0.604E-02    0.244E-02
DAV:  25    -0.343734405197E+03   -0.36935E-04   -0.14641E-04 48292   0.496E-02    0.164E-02
DAV:  26    -0.343734427056E+03   -0.21860E-04   -0.11240E-04 46514   0.434E-02    0.125E-02
DAV:  27    -0.343734436647E+03   -0.95906E-05   -0.57329E-05 41620   0.389E-02    0.762E-03
DAV:  28    -0.343734439694E+03   -0.30475E-05   -0.10384E-05 31586   0.342E-02
   1 F= -.34373444E+03 E0= -.34372421E+03  d E =-.204551E-01  mag=     5.2645

Ti4NbV2PS16Cl4, as DFT relaxed it:
P1; a 6.820, b 9.399, c 10.255, α 65.2, β 89.9, γ 68.8
Ti 0.047 0.904 0.373
Ti 0.199 0.098 0.621
Ti 0.180 0.659 0.886
Ti 0.700 0.098 0.621
Nb 0.548 0.906 0.373
V 0.594 0.326 0.099
V 0.652 0.669 0.890
P 0.071 0.361 0.111
S 0.359 0.776 0.272
S 0.890 0.217 0.727
S 0.761 0.490 0.148
S 0.497 0.504 0.839
S 0.410 0.673 0.493
S 0.837 0.325 0.505
S 0.338 0.324 0.504
S 0.190 0.114 0.367
S 0.055 0.889 0.632
S 0.871 0.763 0.282
S 0.253 0.493 0.144
S 0.002 0.500 0.863
S 0.914 0.675 0.502
S 0.390 0.218 0.726
S 0.694 0.117 0.361
S 0.554 0.888 0.633
Cl 0.931 0.119 0.090
Cl 0.314 0.862 0.915
Cl 0.459 0.116 0.093
Cl 0.815 0.861 0.908
Ti has 6 or 8 S/Cl at 2.31–2.78 Å; Nb has 8 S/Cl at 2.48–2.63 Å; V has 6 S/Cl at 2.38–2.50 Å; P has 4 S at 2.15–2.54 Å; S–S contacts of 2.03–2.04 Å.

The relaxation of Ti4NbV2PS16Cl4 on the coarser k-mesh, printed by the script:
step   energy/eV  volume/Å³  force/(eV/Å)  pressure/GPa  cycles
   1  -307.50487    537.085          0.17         1.088      26
   2  -307.52844    547.888         0.161         0.429      16
   3  -307.55539    548.246        0.0468         0.115      14
   4  -307.55738    547.539        0.0154         0.136      14

VASP's OSZICAR for Ti4NbV2PS16Cl4, on the final 6×4×4 k-mesh:
       N       E                     dE             d eps       ncg     rms          rms(c)
DAV:   1     0.354030601607E+04    0.35403E+04   -0.98832E+04 33328   0.168E+03
DAV:   2     0.451378875847E+03   -0.30889E+04   -0.29235E+04 46468   0.963E+02
DAV:   3    -0.298996795062E+03   -0.75038E+03   -0.71277E+03 55360   0.506E+02
DAV:   4    -0.402377435768E+03   -0.10338E+03   -0.10046E+03 56640   0.250E+02
DAV:   5    -0.414336643171E+03   -0.11959E+02   -0.11689E+02 56992   0.756E+01
DAV:   6    -0.416453303280E+03   -0.21167E+01   -0.20548E+01 58288   0.239E+01    0.901E+01
DAV:   7    -0.310710407988E+03    0.10574E+03   -0.83855E+01 50768   0.670E+01    0.407E+01
DAV:   8    -0.307813912085E+03    0.28965E+01   -0.58248E+01 54872   0.466E+01    0.256E+01
DAV:   9    -0.306622430874E+03    0.11915E+01   -0.17060E+01 52962   0.248E+01    0.183E+01
DAV:  10    -0.307100654430E+03   -0.47822E+00   -0.37661E+00 54984   0.119E+01    0.144E+01
DAV:  11    -0.307461119645E+03   -0.36047E+00   -0.19311E+00 54670   0.105E+01    0.567E+00
DAV:  12    -0.307488712331E+03   -0.27593E-01   -0.67646E-01 53888   0.582E+00    0.391E+00
DAV:  13    -0.307513358401E+03   -0.24646E-01   -0.18605E-01 57020   0.343E+00    0.326E+00
DAV:  14    -0.307555665264E+03   -0.42307E-01   -0.99674E-02 53488   0.187E+00    0.226E+00
DAV:  15    -0.307560790051E+03   -0.51248E-02   -0.68934E-02 54292   0.258E+00    0.798E-01
DAV:  16    -0.307565889392E+03   -0.50993E-02   -0.18249E-02 54704   0.915E-01    0.493E-01
DAV:  17    -0.307568871451E+03   -0.29821E-02   -0.77875E-03 53818   0.656E-01    0.250E-01
DAV:  18    -0.307569116548E+03   -0.24510E-03   -0.27859E-03 55968   0.372E-01    0.198E-01
DAV:  19    -0.307569432637E+03   -0.31609E-03   -0.10350E-03 53888   0.197E-01    0.110E-01
DAV:  20    -0.307569587749E+03   -0.15511E-03   -0.50736E-04 54912   0.123E-01    0.763E-02
DAV:  21    -0.307569662335E+03   -0.74586E-04   -0.31721E-04 51200   0.888E-02    0.445E-02
DAV:  22    -0.307569685902E+03   -0.23567E-04   -0.89042E-05 37608   0.628E-02    0.196E-02
DAV:  23    -0.307569693131E+03   -0.72297E-05   -0.47022E-05 31208   0.466E-02
   1 F= -.30756969E+03 E0= -.30756018E+03  d E =-.190220E-01  mag=     5.2946

TaTi4NbVPS17Cl3, as DFT relaxed it:
P1; a 6.886, b 8.728, c 10.663, α 66.7, β 71.6, γ 89.6
Ta 0.653 0.720 0.364
Ti 0.282 0.285 0.624
Ti 0.993 0.561 0.104
Ti 0.778 0.280 0.625
Ti 0.886 0.437 0.900
Nb 0.150 0.721 0.369
V 0.543 0.572 0.104
P 0.319 0.426 0.912
S 0.478 0.060 0.732
S 0.449 0.955 0.267
S 0.022 0.484 0.629
S 0.405 0.516 0.362
S 0.088 0.175 0.508
S 0.345 0.834 0.488
S 0.789 0.781 0.091
S 0.747 0.345 0.154
S 0.983 0.056 0.730
S 0.948 0.956 0.267
S 0.529 0.485 0.622
S 0.905 0.514 0.364
S 0.585 0.169 0.510
S 0.839 0.834 0.488
S 0.130 0.236 0.910
S 0.162 0.646 0.848
S 0.255 0.370 0.136
Cl 0.651 0.223 0.905
Cl 0.684 0.664 0.840
Cl 0.285 0.778 0.091
Ta has 8 S at 2.49–2.59 Å; Ti has 6 or 8 S/Cl at 2.32–2.74 Å; Nb has 8 S/Cl at 2.50–2.65 Å; V has 6 S/Cl at 2.41–2.51 Å; P has 3 S at 2.12–2.17 Å; S–S contacts of 2.04 Å; Ti–V contacts of 3.09 Å.

The relaxation of TaTi4NbVPS17Cl3 on the coarser k-mesh, printed by the script:
step   energy/eV  volume/Å³  force/(eV/Å)  pressure/GPa  cycles
   1  -343.74245    542.866        0.2392         0.991      26
   2  -343.76086    553.786        0.2438         0.375      16
   3  -343.77504    553.135        0.0865         0.062      14
   4  -343.77613        553        0.0381         0.095      15

VASP's OSZICAR for TaTi4NbVPS17Cl3, on the final 5×4×4 k-mesh:
       N       E                     dE             d eps       ncg     rms          rms(c)
DAV:   1     0.330721865919E+04    0.33072E+04   -0.99936E+04 26720   0.165E+03
DAV:   2     0.372190202565E+03   -0.29350E+04   -0.27687E+04 36240   0.857E+02
DAV:   3    -0.346755593936E+03   -0.71895E+03   -0.68414E+03 43896   0.472E+02
DAV:   4    -0.436317088827E+03   -0.89561E+02   -0.87132E+02 45456   0.212E+02
DAV:   5    -0.445888886715E+03   -0.95718E+01   -0.93447E+01 45488   0.575E+01
DAV:   6    -0.447458899205E+03   -0.15700E+01   -0.15276E+01 47128   0.235E+01    0.935E+01
DAV:   7    -0.348943195800E+03    0.98516E+02   -0.60517E+01 40992   0.547E+01    0.417E+01
DAV:   8    -0.349213278705E+03   -0.27008E+00   -0.14869E+02 44368   0.575E+01    0.322E+01
DAV:   9    -0.343198069300E+03    0.60152E+01   -0.13971E+01 42656   0.204E+01    0.238E+01
DAV:  10    -0.343639093764E+03   -0.44102E+00   -0.20124E+01 44776   0.201E+01    0.189E+01
DAV:  11    -0.342758254327E+03    0.88084E+00   -0.72735E+00 42960   0.147E+01    0.116E+01
DAV:  12    -0.343483430664E+03   -0.72518E+00   -0.15485E+00 43578   0.600E+00    0.714E+00
DAV:  13    -0.343731853691E+03   -0.24842E+00   -0.11225E+00 43408   0.100E+01    0.386E+00
DAV:  14    -0.343744225798E+03   -0.12372E-01   -0.25738E-01 44560   0.324E+00    0.373E+00
DAV:  15    -0.343770093583E+03   -0.25868E-01   -0.11022E-01 44232   0.240E+00    0.344E+00
DAV:  16    -0.343789281852E+03   -0.19188E-01   -0.91533E-02 43640   0.168E+00    0.237E+00
DAV:  17    -0.343783443833E+03    0.58380E-02   -0.45976E-02 43872   0.198E+00    0.812E-01
DAV:  18    -0.343783723285E+03   -0.27945E-03   -0.14467E-02 45584   0.758E-01    0.463E-01
DAV:  19    -0.343784755477E+03   -0.10322E-02   -0.25994E-03 44376   0.273E-01    0.330E-01
DAV:  20    -0.343785259438E+03   -0.50396E-03   -0.32896E-03 43332   0.334E-01    0.220E-01
DAV:  21    -0.343785726311E+03   -0.46687E-03   -0.15346E-03 43168   0.208E-01    0.130E-01
DAV:  22    -0.343785739134E+03   -0.12824E-04   -0.28868E-04 44560   0.109E-01    0.103E-01
DAV:  23    -0.343785755225E+03   -0.16091E-04   -0.55757E-05 26736   0.636E-02    0.757E-02
DAV:  24    -0.343785760581E+03   -0.53558E-05   -0.71376E-05 34042   0.563E-02
   1 F= -.34378576E+03 E0= -.34377938E+03  d E =-.127538E-01  mag=     1.8147

TaTi2NbV3PS16Cl4, as DFT relaxed it:
P1; a 6.807, b 8.845, c 10.238, α 115.5, β 90.2, γ 90.0
Ta 0.505 0.740 0.638
Ti 0.749 0.283 0.373
Ti 0.230 0.619 0.891
Nb 0.250 0.284 0.372
V 0.758 0.595 0.889
V 0.001 0.767 0.668
V 0.500 0.437 0.118
P 0.997 0.364 0.119
S 0.747 0.980 0.742
S 0.996 0.052 0.276
S 0.759 0.541 0.635
S 0.501 0.493 0.373
S 0.759 0.843 0.521
S 0.503 0.188 0.502
S 0.500 0.791 0.905
S 0.254 0.215 0.099
S 0.259 0.979 0.740
S 0.501 0.054 0.282
S 0.242 0.540 0.633
S 0.996 0.477 0.352
S 0.243 0.838 0.520
S 0.999 0.181 0.496
S 0.998 0.813 0.927
S 0.742 0.216 0.098
Cl 0.500 0.381 0.855
Cl 0.256 0.657 0.136
Cl 0.009 0.382 0.831
Cl 0.739 0.653 0.142
Ta has 8 S at 2.46–2.65 Å; Ti has 5 or 8 S/Cl at 2.25–2.67 Å (uncounted ones from 2.70); Nb has 8 S at 2.50–2.65 Å; V has 6 or 7 S/Cl at 2.42–2.53 Å; P has 3 S at 2.12–2.15 Å; S–S contacts of 2.04–2.06 Å.

The relaxation of TaTi2NbV3PS16Cl4 on the coarser k-mesh, printed by the script:
step   energy/eV  volume/Å³  force/(eV/Å)  pressure/GPa  cycles
   1  -341.90386    547.012        0.2501         0.985      27
   2  -341.91903    558.012        0.2482         0.382      16
   3  -341.93843    556.822        0.1263         0.056      16
   4  -341.94222    556.141        0.0752         0.077      14
   5  -341.94384    556.245        0.0201         0.126      16

VASP's OSZICAR for TaTi2NbV3PS16Cl4, on the final 5×4×4 k-mesh:
       N       E                     dE             d eps       ncg     rms          rms(c)
DAV:   1     0.355205870687E+04    0.35521E+04   -0.10014E+05 26992   0.168E+03
DAV:   2     0.438221602270E+03   -0.31138E+04   -0.29510E+04 37314   0.907E+02
DAV:   3    -0.324260162265E+03   -0.76248E+03   -0.72426E+03 45248   0.506E+02
DAV:   4    -0.429154900860E+03   -0.10489E+03   -0.10155E+03 45776   0.265E+02
DAV:   5    -0.443190021851E+03   -0.14035E+02   -0.13652E+02 47640   0.947E+01
DAV:   6    -0.445518227973E+03   -0.23282E+01   -0.22382E+01 47032   0.320E+01    0.938E+01
DAV:   7    -0.343099036027E+03    0.10242E+03   -0.82987E+01 40992   0.718E+01    0.464E+01
DAV:   8    -0.347510494817E+03   -0.44115E+01   -0.84223E+01 44368   0.666E+01    0.441E+01
DAV:   9    -0.340774059836E+03    0.67364E+01   -0.64645E+01 41952   0.654E+01    0.292E+01
DAV:  10    -0.340980243637E+03   -0.20618E+00   -0.97952E+00 43952   0.174E+01    0.205E+01
DAV:  11    -0.341361033252E+03   -0.38079E+00   -0.38463E+00 44472   0.132E+01    0.893E+00
DAV:  12    -0.341251306612E+03    0.10973E+00   -0.16750E+00 44704   0.111E+01    0.710E+00
DAV:  13    -0.341486106426E+03   -0.23480E+00   -0.57118E-01 42976   0.465E+00    0.664E+00
DAV:  14    -0.341847706556E+03   -0.36160E+00   -0.38513E-01 42984   0.431E+00    0.444E+00
DAV:  15    -0.341918084008E+03   -0.70377E-01   -0.20191E-01 43920   0.422E+00    0.356E+00
DAV:  16    -0.341899935119E+03    0.18149E-01   -0.85948E-02 44088   0.278E+00    0.204E+00
DAV:  17    -0.341932946968E+03   -0.33012E-01   -0.54847E-02 43704   0.218E+00    0.122E+00
DAV:  18    -0.341943649697E+03   -0.10703E-01   -0.29629E-02 43656   0.140E+00    0.598E-01
DAV:  19    -0.341945766302E+03   -0.21166E-02   -0.78621E-03 45416   0.755E-01    0.330E-01
DAV:  20    -0.341946736414E+03   -0.97011E-03   -0.33175E-03 44632   0.514E-01    0.227E-01
DAV:  21    -0.341946822315E+03   -0.85901E-04   -0.10520E-03 45000   0.272E-01    0.151E-01
DAV:  22    -0.341946891089E+03   -0.68775E-04   -0.41640E-04 43232   0.143E-01    0.836E-02
DAV:  23    -0.341946944140E+03   -0.53050E-04   -0.20563E-04 37952   0.105E-01    0.415E-02
DAV:  24    -0.341946966837E+03   -0.22697E-04   -0.60652E-05 26776   0.620E-02    0.222E-02
DAV:  25    -0.341946971063E+03   -0.42264E-05   -0.20453E-05 21912   0.477E-02
   1 F= -.34194697E+03 E0= -.34192910E+03  d E =-.357357E-01  mag=     7.6235

TiS3, as DFT relaxed it:
P21/m; a 5.000, b 3.410, c 8.802, α 90.0, β 97.4, γ 90.0
Ti 2e 0.284 0.750 0.652
S 2e 0.877 0.750 0.174
S 2e 0.238 0.250 0.450
S 2e 0.529 0.250 0.822
Ti has 8 S at 2.45–2.66 Å; S–S contacts of 2.03 Å.

The relaxation of TiS3 on the coarser k-mesh, printed by the script:
step  energy/eV  volume/Å³  force/(eV/Å)  pressure/GPa  cycles
   1  -85.97131    158.441        0.0689        -0.189      11
   2  -85.99774    155.284         0.075         0.068      10
   3  -86.03539    151.186         0.065         0.312      11
   4  -86.04918    147.479        0.0397         0.478      11
   5  -86.05147    148.925        0.0215         0.177      14
   6  -86.05183    148.824        0.0042         0.133      11

VASP's OSZICAR for TiS3, on the final 7×5×3 k-mesh:
       N       E                     dE             d eps       ncg     rms          rms(c)
DAV:   1    -0.868576403624E+02   -0.86858E+02   -0.30020E+00  4848   0.241E+01    0.521E+00
DAV:   2    -0.865930103258E+02    0.26463E+00   -0.25813E+00  4840   0.319E+01    0.566E+00
DAV:   3    -0.860662965184E+02    0.52671E+00   -0.72837E-01  5040   0.233E+01    0.136E+00
DAV:   4    -0.860756728423E+02   -0.93763E-02   -0.19183E-01  4800   0.300E+00    0.453E-01
DAV:   5    -0.860756804722E+02   -0.76299E-05   -0.23772E-02  5064   0.190E+00    0.431E-01
DAV:   6    -0.860736508811E+02    0.20296E-02   -0.42735E-03  4840   0.102E+00    0.110E-01
DAV:   7    -0.860736695844E+02   -0.18703E-04   -0.91313E-04  4768   0.231E-01    0.524E-02
DAV:   8    -0.860736557948E+02    0.13790E-04   -0.23395E-04  4888   0.177E-01    0.191E-02
DAV:   9    -0.860736612382E+02   -0.54434E-05   -0.24963E-05  4424   0.370E-02    0.103E-02
DAV:  10    -0.860736623468E+02   -0.11086E-05   -0.65844E-06  2840   0.242E-02
   1 F= -.86073662E+02 E0= -.86073662E+02  d E =-.447598E-32

NbP2S8, as DFT relaxed it:
P-4n2; a 12.053, b 12.053, c 7.282, α 90.0, β 90.0, γ 90.0
Nb 4g 0.083 0.583 0.250
P 8i 0.924 0.173 0.074
S 8i 0.941 0.560 0.498
S 8i 0.812 0.286 0.005
S 8i 0.855 0.020 0.164
S 8i 0.224 0.989 0.708
Nb has 8 S at 2.50–2.70 Å; P has 4 S at 1.98–2.13 Å; Nb–Nb contacts of 2.84 Å; S–S contacts of 2.01 Å.

The relaxation of NbP2S8 on the coarser k-mesh, printed by the script:
step   energy/eV  volume/Å³  force/(eV/Å)  pressure/GPa  cycles
   1  -447.83891   1147.226         0.223        -0.992      10
   2  -447.91694   1132.947        0.2152        -0.876      12
   3  -448.01288   1116.506        0.1801        -0.718      12
   4  -448.10284   1097.958        0.1318        -0.506      12
   5  -448.16955    1077.21        0.0692        -0.221      13
   6  -448.19279    1057.87        0.0032         0.081      13

VASP's OSZICAR for NbP2S8, on the final 3×2×2 k-mesh:
       N       E                     dE             d eps       ncg     rms          rms(c)
DAV:   1    -0.448382601188E+03   -0.44838E+03   -0.10083E+01  2552   0.877E+00    0.384E+01
DAV:   2    -0.448166278572E+03    0.21632E+00   -0.61427E-01  3056   0.358E+00    0.180E+01
DAV:   3    -0.448186243603E+03   -0.19965E-01   -0.24757E-01  3160   0.185E+00    0.295E+00
DAV:   4    -0.448172707998E+03    0.13536E-01   -0.51702E-02  3168   0.902E-01    0.256E+00
DAV:   5    -0.448177317248E+03   -0.46093E-02   -0.27670E-02  3072   0.424E-01    0.337E+00
DAV:   6    -0.448173841708E+03    0.34755E-02   -0.12636E-02  2872   0.311E-01    0.497E-01
DAV:   7    -0.448174110932E+03   -0.26922E-03   -0.24068E-03  3424   0.121E-01    0.741E-02
DAV:   8    -0.448174070571E+03    0.40362E-04   -0.10797E-04  2840   0.294E-02    0.276E-02
DAV:   9    -0.448174079707E+03   -0.91364E-05   -0.13076E-05  1832   0.115E-02
   1 F= -.44817408E+03 E0= -.44817408E+03  d E =-.112937E-21

The lowest states of the two searches for TaTi3NbV2PS16Cl4, in the potential:
group  atoms  Å³/atom  meV/atom
P1        56    19.45       0.0
P1        56    19.43       3.4
P1        56    19.48       3.4
P1        56    19.62      12.2
P1        56    19.55      12.4
P1        56    19.44      12.9
P1        56    21.96      25.1
P1        56    22.03      25.5
P1        56    21.97      26.0
P1        56    22.02      26.4
P1        56    22.02      27.1
P1        56    22.12      27.4

The lowest of them:
P1; a 10.575, b 10.903, c 11.060, α 97.8, β 96.9, γ 118.2
Ta 0.043 0.164 0.735
Ta 0.575 0.195 0.478
Ti 0.164 0.536 0.278
Ti 0.440 0.338 0.754
Ti 0.919 0.292 0.032
Ti 0.671 0.043 0.769
Ti 0.910 0.815 0.239
Ti 0.414 0.785 0.522
Nb 0.085 0.715 0.998
Nb 0.325 0.948 0.228
V 0.824 0.450 0.736
V 0.575 0.699 0.257
V 0.681 0.570 0.997
V 0.817 0.929 0.501
P 0.330 0.475 0.036
P 0.208 0.084 0.469
S 0.901 0.275 0.799
S 0.514 0.672 0.036
S 0.092 0.726 0.221
S 0.651 0.146 0.976
S 0.356 0.860 0.018
S 0.251 0.975 0.012
S 0.364 0.468 0.230
S 0.757 0.032 0.986
S 0.648 0.549 0.769
S 0.151 0.521 0.050
S 0.272 0.408 0.778
S 0.849 0.479 0.959
S 0.094 0.600 0.782
S 0.984 0.708 0.772
S 0.900 0.807 0.028
S 0.395 0.767 0.295
S 0.016 0.172 0.529
S 0.596 0.225 0.710
S 0.145 0.636 0.484
S 0.851 0.349 0.532
S 0.743 0.462 0.523
S 0.850 0.936 0.725
S 0.254 0.523 0.490
S 0.149 0.044 0.272
S 0.645 0.012 0.540
S 0.779 0.931 0.279
S 0.343 0.977 0.461
S 0.400 0.892 0.728
S 0.606 0.102 0.271
S 0.500 0.218 0.263
S 0.511 0.782 0.737
S 0.397 0.292 0.516
Cl 0.487 0.324 0.966
Cl 0.884 0.417 0.219
Cl 0.091 0.185 0.968
Cl 0.041 0.267 0.224
Cl 0.714 0.578 0.222
Cl 0.958 0.808 0.464
Cl 0.602 0.694 0.478
Cl 0.223 0.080 0.732
Ta has 6 or 8 S/Cl at 2.27–2.60 Å; Ti has 6 or 8 S/Cl at 2.26–2.70 Å; Nb has 8 S at 2.45–2.63 Å; V has 6 or 8 S/Cl at 2.39–2.60 Å; P has 3 S at 2.11–2.24 Å; S–S contacts of 2.01–2.05 Å.

The lowest states of the two searches for TaTi4NbVPS17Cl3, in the potential:
group  atoms  Å³/atom  meV/atom
P1        28    19.39       0.0
P1        28    19.43       3.9
P1        28    19.36       3.9
P1        28    19.30       4.0
P1        56    19.37       4.2
P1        56    19.37       4.3
P1        28    19.36       5.1
P1        56    19.35       5.1
P1        28    19.38       5.3
P1        28    19.32       7.4
P1        56    19.43      11.3
P1        56    19.36      12.7

The lowest of them:
P1; a 6.843, b 8.661, c 10.620, α 66.6, β 71.6, γ 89.7
Ta 0.653 0.722 0.364
Ti 0.281 0.284 0.625
Ti 0.996 0.562 0.105
Ti 0.777 0.279 0.626
Ti 0.888 0.438 0.898
Nb 0.151 0.722 0.368
V 0.543 0.573 0.105
P 0.321 0.425 0.912
S 0.475 0.056 0.733
S 0.450 0.959 0.265
S 0.022 0.486 0.629
S 0.405 0.515 0.362
S 0.087 0.174 0.507
S 0.344 0.837 0.487
S 0.790 0.783 0.091
S 0.748 0.345 0.154
S 0.982 0.053 0.730
S 0.949 0.960 0.266
S 0.528 0.486 0.623
S 0.904 0.513 0.365
S 0.585 0.167 0.510
S 0.840 0.836 0.488
S 0.130 0.234 0.910
S 0.164 0.647 0.847
S 0.255 0.367 0.138
Cl 0.652 0.222 0.904
Cl 0.682 0.666 0.841
Cl 0.285 0.778 0.091
Ta has 8 S at 2.49–2.58 Å; Ti has 6 or 8 S/Cl at 2.32–2.73 Å; Nb has 8 S/Cl at 2.50–2.62 Å; V has 6 S/Cl at 2.40–2.51 Å; P has 3 S at 2.12–2.17 Å; S–S contacts of 2.04–2.05 Å; Ti–V contacts of 3.10 Å.

The lowest states of the two searches for Ti5NbVPS16Cl4, in the potential:
group  atoms  Å³/atom  meV/atom
P1        56    19.38       0.0
P1        28    19.47       1.2
P1        56    19.38       1.7
P1        56    19.45       3.8
P1        56    19.57       3.9
P1        56    19.48       4.5
P1        56    19.44       4.7
P1        28    19.43       5.7
P1        56    19.24       5.8
P1        28    19.24       6.1
P1        56    19.23       8.2
P1        56    19.33       8.2

The lowest of them:
P1; a 6.821, b 10.870, c 15.973, α 77.4, β 77.7, γ 72.0
Ti 0.175 0.585 0.299
Ti 0.816 0.420 0.701
Ti 0.592 0.523 0.096
Ti 0.677 0.581 0.296
Ti 0.944 0.481 0.913
Ti 0.692 0.075 0.797
Ti 0.308 0.935 0.195
Ti 0.077 0.009 0.582
Ti 0.190 0.075 0.798
Ti 0.460 0.977 0.406
Nb 0.320 0.418 0.706
Nb 0.799 0.935 0.199
V 0.037 0.529 0.087
V 0.922 0.978 0.413
P 0.368 0.497 0.917
P 0.517 0.006 0.590
S 0.293 0.639 0.000
S 0.569 0.319 0.808
S 0.426 0.682 0.191
S 0.519 0.585 0.638
S 0.474 0.420 0.361
S 0.626 0.417 0.585
S 0.879 0.083 0.911
S 0.785 0.648 0.997
S 0.204 0.359 0.996
S 0.055 0.321 0.810
S 0.933 0.682 0.193
S 0.822 0.409 0.189
S 0.177 0.592 0.819
S 0.020 0.585 0.637
S 0.973 0.423 0.363
S 0.863 0.594 0.412
S 0.203 0.853 0.495
S 0.052 0.834 0.303
S 0.946 0.172 0.691
S 0.009 0.098 0.132
S 0.989 0.912 0.863
S 0.114 0.928 0.082
S 0.367 0.590 0.412
S 0.310 0.139 0.505
S 0.686 0.857 0.504
S 0.546 0.829 0.304
S 0.443 0.173 0.695
S 0.324 0.906 0.682
S 0.677 0.094 0.315
S 0.489 0.912 0.859
S 0.129 0.414 0.587
S 0.383 0.081 0.912
Cl 0.713 0.351 0.007
Cl 0.309 0.423 0.184
Cl 0.697 0.592 0.810
Cl 0.638 0.891 0.082
Cl 0.815 0.153 0.500
Cl 0.848 0.900 0.687
Cl 0.164 0.094 0.320
Cl 0.479 0.121 0.157
Ti has 6 or 8 S/Cl at 2.27–2.75 Å; Nb has 8 S/Cl at 2.44–2.71 Å; V has 6 S/Cl at 2.37–2.51 Å; P has 3 S at 2.11–2.23 Å; S–S contacts of 2.03–2.05 Å; Ti–V contacts of 3.03 Å.

The lowest states of the two searches for TaTi2NbV3PS16Cl4, in the potential:
group  atoms  Å³/atom  meV/atom
P1        28    19.54       0.0
P1        28    19.56      12.2
P1        56    19.47      13.9
P1        56    19.49      14.4
P1        28    19.57      14.7
P1        28    19.52      15.4
P1        28    20.11      27.7
P1        28    19.79      28.2
P1        28    19.32      28.3
P1        56    19.43      28.6
P1        56    19.20      28.6
P1        56    19.26      29.1

The lowest of them:
P1; a 6.765, b 8.788, c 10.180, α 64.7, β 89.8, γ 89.9
Ta 0.504 0.898 0.362
Ti 0.748 0.090 0.628
Ti 0.232 0.275 0.109
Nb 0.250 0.089 0.627
V 0.758 0.294 0.111
V 0.001 0.902 0.333
V 0.501 0.678 0.883
P 0.997 0.756 0.881
S 0.748 0.762 0.257
S 0.996 0.223 0.726
S 0.759 0.095 0.366
S 0.501 0.879 0.627
S 0.759 0.677 0.479
S 0.502 0.315 0.498
S 0.501 0.113 0.093
S 0.255 0.886 0.901
S 0.258 0.761 0.259
S 0.501 0.230 0.719
S 0.242 0.094 0.368
S 0.996 0.875 0.647
S 0.242 0.680 0.480
S 0.999 0.316 0.505
S 0.998 0.113 0.074
S 0.742 0.884 0.902
Cl 0.500 0.473 0.146
Cl 0.256 0.478 0.863
Cl 0.009 0.448 0.171
Cl 0.741 0.485 0.855
Ta has 8 S at 2.46–2.63 Å; Ti has 6 or 8 S/Cl at 2.26–2.65 Å; Nb has 8 S at 2.49–2.63 Å; V has 6 or 7 S/Cl at 2.41–2.53 Å; P has 3 S at 2.12–2.15 Å; S–S contacts of 2.04–2.05 Å.

The lowest states of the two searches for TaTi3NbV2PS17Cl3, in the potential:
group  atoms  Å³/atom  meV/atom
P1        28    19.20       0.0
P1        56    19.20       0.8
P1        28    19.21       1.3
P1        56    19.19       4.0
P1        28    19.21       6.9
P1        28    19.21       7.3
P1        56    19.49      27.9
P1        56    19.19      29.4
P1        56    19.46      30.3
P1        56    19.33      30.8
P1        56    19.24      31.1
P1        56    19.20      31.6

The lowest of them:
P1; a 6.793, b 9.328, c 10.211, α 64.9, β 89.9, γ 68.8
Ta 0.711 0.087 0.627
Ti 0.204 0.089 0.628
Ti 0.054 0.325 0.106
Ti 0.548 0.905 0.369
Nb 0.045 0.913 0.362
V 0.601 0.330 0.103
V 0.665 0.663 0.892
P 0.146 0.711 0.915
S 0.365 0.779 0.264
S 0.896 0.213 0.731
S 0.753 0.494 0.155
S 0.412 0.676 0.488
S 0.840 0.325 0.506
S 0.198 0.120 0.364
S 0.060 0.887 0.623
S 0.933 0.129 0.087
S 0.318 0.861 0.912
S 0.860 0.778 0.266
S 0.396 0.211 0.734
S 0.247 0.503 0.134
S 0.913 0.676 0.489
S 0.341 0.320 0.508
S 0.687 0.120 0.363
S 0.559 0.879 0.632
S 0.818 0.863 0.909
Cl 0.517 0.489 0.843
Cl 0.996 0.486 0.848
Cl 0.433 0.138 0.090
Ta has 8 S at 2.44–2.64 Å; Ti has 6 or 8 S/Cl at 2.29–2.67 Å; Nb has 8 S at 2.50–2.58 Å; V has 6 S/Cl at 2.35–2.50 Å; P has 3 S at 2.12–2.15 Å; S–S contacts of 2.04–2.06 Å; Ti–V contacts of 3.06 Å.

The lowest states of the two searches for Ti4NbV2PS16Cl4, in the potential:
group  atoms  Å³/atom  meV/atom
P1        28    19.18       0.0
P1        56    19.15       2.2
P1        28    19.29       4.9
P1        56    19.14       9.5
P1        56    19.14       9.8
Cm        28    19.20       9.8
P1        56    19.41      26.7
P1        56    19.24      29.8
P1        56    19.27      30.9
P1        56    19.49      31.1
P1        56    19.39      32.6
P1        56    19.22      33.3

The lowest of them:
P1; a 6.800, b 9.322, c 10.154, α 65.5, β 90.0, γ 68.7
Ti 0.046 0.904 0.371
Ti 0.199 0.098 0.624
Ti 0.183 0.657 0.886
Ti 0.701 0.098 0.623
Nb 0.547 0.907 0.371
V 0.592 0.325 0.099
V 0.654 0.670 0.889
P 0.069 0.363 0.113
S 0.360 0.776 0.268
S 0.889 0.218 0.730
S 0.761 0.492 0.150
S 0.498 0.503 0.836
S 0.411 0.672 0.492
S 0.837 0.325 0.506
S 0.337 0.324 0.505
S 0.189 0.115 0.366
S 0.055 0.889 0.630
S 0.870 0.761 0.280
S 0.251 0.494 0.147
S 0.004 0.495 0.864
S 0.914 0.674 0.502
S 0.391 0.218 0.729
S 0.693 0.118 0.363
S 0.554 0.888 0.631
Cl 0.930 0.117 0.091
Cl 0.313 0.865 0.912
Cl 0.457 0.115 0.093
Cl 0.817 0.863 0.907
Ti has 6 or 8 S/Cl at 2.30–2.72 Å; Nb has 8 S/Cl at 2.48–2.59 Å; V has 6 S/Cl at 2.39–2.49 Å; P has 4 S at 2.13–2.51 Å; S–S contacts of 2.03–2.04 Å.
